# Thermodynamic integration for F1-1: KRbTa3AuO9

Its self-consistent runs, the preliminary ones and those for corrections included. Energies and band edges depend on the cutoff and k-points, and different programs and functionals share no zero
| Program | Functional | Cutoff (eV) | Cell | Å³/atom | k-points | Energy (eV) | Pressure (GPa) | Largest force (eV/Å) |
| --- | --- | --- | --- | --- | --- | --- | --- | --- |
| VASP | r2scan+rvv10 | 600 | Rb4K4Au4Ta12O36 | 15.566 | 7 | −1269.29313 | −0.029 | 0.0315 |
| VASP | r2scan+rvv10 | 600 | Rb4K4Au4Ta12O36 | 22.437 | 3 | −1235.49275 | −4.703 | 9.0489 |
| VASP | r2scan+rvv10 | 600 | Rb8K8Au8Ta24O72 | 17.314 | 3 | −2479.40015 | −0.653 | 9.0497 |
| VASP | r2scan+rvv10 | 600 | Rb8K8Au8Ta24O72 | 21.868 | 2 | −2454.72488 | −3.656 | 10.3648 |
| VASP | r2scan+rvv10 | 600 | Rb8K8Au8Ta24O72 | 15.651 | 3 | −2529.64638 | 1.450 | 4.7013 |
| VASP | r2scan+rvv10 | 600 | Rb4K4Au4Ta12O36 | 27.011 | 3 | −1224.43391 | −2.294 | 9.8637 |
| VASP | r2scan+rvv10 | 600 | Rb8K8Au8Ta24O72 | 22.111 | 3 | −2466.40620 | −0.836 | 13.6972 |
| VASP | r2scan+rvv10 | 600 | Rb8K8Au8Ta24O72 | 17.616 | 2 | −2487.75195 | −4.249 | 9.5174 |
| VASP | r2scan+rvv10 | 600 | Rb8K8Au8Ta24O72 | 16.209 | 3 | −2509.49357 | 0.157 | 7.7634 |
| VASP | r2scan+rvv10 | 600 | Rb4K4Au4Ta12O36 | 26.516 | 3 | −1220.12015 | −3.254 | 9.6144 |
| VASP | r2scan+rvv10 | 600 | Rb8K8Au8Ta24O72 | 16.683 | 3 | −2514.62518 | −2.875 | 6.9686 |
| VASP | r2scan+rvv10 | 600 | Rb8K8Au8Ta24O72 | 15.912 | 2 | −2527.78477 | −0.154 | 4.1689 |
| VASP | r2scan+rvv10 | 600 | Rb8K8Au8Ta24O72 | 15.808 | 3 | −2518.43897 | 0.181 | 8.2736 |
| VASP | r2scan+rvv10 | 600 | Rb4K4Au4Ta12O36 | 23.442 | 3 | −1224.50631 | −2.081 | 9.6317 |
